# A pull to the peak of the stress for S1: CsRbAgBrF2

Its self-consistent runs. A gap that is reported also takes in k-points off these meshes
| Program | Functional | Cutoff (eV) | Cell | Å³/atom | k-points | Energy (eV) | Band edges on its mesh (eV) | Pressure (GPa) | Largest force (eV/Å) |
| --- | --- | --- | --- | --- | --- | --- | --- | --- | --- |
| Our DFT code | r2scan+rvv10 | 500 | Cs2Rb2Ag2Br2F4 | 25.020 | 16 | −41958.39008 | 4.8309 7.7388 | −0.178 | 0.0012 |
| Our DFT code | r2scan+rvv10 | 500 | Cs2Rb2Ag2Br2F4 | 25.307 | 16 | −41958.38149 | 4.6812 7.5947 | −0.505 | 0.0005 |
| Our DFT code | r2scan+rvv10 | 500 | Cs2Rb2Ag2Br2F4 | 25.230 | 16 | −41958.38652 | 4.7500 7.6501 | −0.339 | 0.0014 |
| Our DFT code | r2scan+rvv10 | 500 | Cs2Rb2Ag2Br2F4 | 24.924 | 16 | −41958.39076 | 4.8835 7.7884 | −0.057 | 0.0009 |
| Our DFT code | r2scan+rvv10 | 500 | Cs2Rb2Ag2Br2F4 | 24.929 | 16 | −41958.39076 | 4.8811 7.7859 | −0.064 | 0.0008 |
| Our DFT code | r2scan+rvv10 | 500 | Cs2Rb2Ag2Br2F4 | 24.957 | 16 | −41958.36722 | 4.9416 7.7605 | −0.018 | 0.0012 |
| Our DFT code | r2scan+rvv10 | 500 | Cs2Rb2Ag2Br2F4 | 25.135 | 16 | −41958.36878 | 4.8638 7.6806 | −0.187 | 0.0014 |
| Our DFT code | r2scan+rvv10 | 500 | Cs2Rb2Ag2Br2F4 | 25.147 | 16 | −41958.36882 | 4.8564 7.6745 | −0.202 | 0.0012 |
| Our DFT code | r2scan+rvv10 | 500 | Cs2Rb2Ag2Br2F4 | 25.150 | 16 | −41958.36882 | 4.8543 7.6726 | −0.207 | 0.0013 |
| Our DFT code | r2scan+rvv10 | 500 | Cs2Rb2Ag2Br2F4 | 25.403 | 16 | −41958.30250 | 4.8288 7.5377 | −0.387 | 0.0009 |
| Our DFT code | r2scan+rvv10 | 500 | Cs2Rb2Ag2Br2F4 | 25.423 | 16 | −41958.30256 | 4.8180 7.5287 | −0.405 | 0.0019 |
| Our DFT code | r2scan+rvv10 | 500 | Cs2Rb2Ag2Br2F4 | 25.433 | 16 | −41958.30258 | 4.8131 7.5238 | −0.417 | 0.0003 |
| Our DFT code | r2scan+rvv10 | 500 | Cs2Rb2Ag2Br2F4 | 25.671 | 16 | −41958.19254 | 4.7922 7.4011 | −0.568 | 0.0002 |
| Our DFT code | r2scan+rvv10 | 500 | Cs2Rb2Ag2Br2F4 | 25.733 | 16 | −41958.19298 | 4.7600 7.3735 | −0.618 | 0.0018 |
| Our DFT code | r2scan+rvv10 | 500 | Cs2Rb2Ag2Br2F4 | 25.750 | 16 | −41958.19299 | 4.7507 7.3663 | −0.631 | 0.0018 |
| Our DFT code | r2scan+rvv10 | 500 | Cs2Rb2Ag2Br2F4 | 26.026 | 16 | −41958.04381 | 4.7155 7.2411 | −0.688 | 0.0004 |
| Our DFT code | r2scan+rvv10 | 500 | Cs2Rb2Ag2Br2F4 | 26.191 | 16 | −41958.04549 | 4.6343 7.1742 | −0.776 | 0.0009 |
| Our DFT code | r2scan+rvv10 | 500 | Cs2Rb2Ag2Br2F4 | 26.604 | 16 | −41957.88108 | 4.5361 7.0224 | −0.599 | 0.0011 |
| Our DFT code | r2scan+rvv10 | 500 | Cs2Rb2Ag2Br2F4 | 26.951 | 16 | −41957.88690 | 4.3796 6.8990 | −0.684 | 0.0005 |
| Our DFT code | r2scan+rvv10 | 500 | Cs2Rb2Ag2Br2F4 | 27.085 | 16 | −41957.88737 | 4.3219 6.8529 | −0.715 | 0.0011 |
| Our DFT code | r2scan+rvv10 | 500 | Cs2Rb2Ag2Br2F4 | 25.974 | 16 | −41958.12303 | 4.6904 7.2655 | −0.740 | 0.0004 |
| Our DFT code | r2scan+rvv10 | 500 | Cs2Rb2Ag2Br2F4 | 25.954 | 16 | −41958.12305 | 4.6994 7.2732 | −0.729 | 0.0015 |
| Our DFT code | r2scan+rvv10 | 500 | Cs2Rb2Ag2Br2F4 | 26.638 | 16 | −41957.96451 | 4.4769 7.0044 | −0.815 | 0.0010 |
| Our DFT code | r2scan+rvv10 | 500 | Cs2Rb2Ag2Br2F4 | 26.592 | 16 | −41957.96462 | 4.4980 7.0219 | −0.798 | 0.0005 |
| Our DFT code | r2scan+rvv10 | 500 | Cs2Rb2Ag2Br2F4 | 26.838 | 16 | −41957.92502 | 4.4098 6.9351 | −0.772 | 0.0003 |
